# Optical properties: RbXeF3, polymorph S5

The nominal charges in RbXeF3 are Rb +1, Xe +2 and F -1.

Optical properties of RbXeF3 in polymorph S5
Structure: S5 (P21/c), 20 atoms
Method: independent electrons in r²SCAN+rVV10, shifted by 1.43 eV to HSE06's gap
Left out: excitons, local fields (not in the ±; a field response has them), transitions that need a phonon, spin–orbit coupling in the spectrum, bands over 27 eV up
Not in the ±: HSE06's gap may not have fully settled, as a run with more cycles gives a slightly different one


VASP, static dielectric tensor before the shift
     E(ev)        X           Y           Z          XY          YZ          ZX
    0.000000    2.207976    3.347433    2.657337   -0.001806   -0.661378    0.001128

VASP, HSE06's levels at the band edges (eV)
 k-point     3 :       0.5000    0.0000    0.0000
  band No.  band energies     occupation
     75      -1.7544      2.00000
     76      -1.7541      2.00000
     77       1.9816      0.00000
     78       1.9819      0.00000
 k-point     7 :       0.0000    0.0000    0.5000
  band No.  band energies     occupation
     75      -1.8140      2.00000
     76      -1.8078      2.00000
     77       1.3856      0.00000
     78       1.7005      0.00000

Direct transitions in r²SCAN+rVV10, with oscillator strengths f along x, y, z
lowest: 1.744 eV at (0, 0, 0.5), (F p 95%) → (Xe p 48% and F p 41%), f = 0.0000, 0.0000, 0.0000
lowest with f ≥ 0.05: 2.276 eV at Γ, (F p 95%) → (Xe p 52% and F p 39%), f = 0.0000, 0.0025, 0.0536

First and highest prominent peaks of the mean ε₂ below 13 eV
4.04 eV: 0.40, F p → Xe p 50% and F p → F p 38%
7.38 eV: 5.59, F p → Xe p 46% and F p → F p 35%
11.26 eV: 1.28, F p → Xe d 19% and F p → Rb d 13%

Highest prominent peak of the loss function below 25 eV
8.4 eV: 0.96
at the end of that range it is higher, 1.28, so that peak isn't the main loss
the last 2 eV aren't reliable (no local fields, and the bands are running out)

Colour of daylight after 10 µm (CIELAB)
after the shift: L* 100, a* 0, b* 0
with no shift: L* 22, a* 64, b* 36

Values (± is the change between k-meshes, and at least the last digit)
Gap in r²SCAN+rVV10 (eV): 1.71
Gap in HSE06 (eV): 3.14 ± 0.01
Least direct gap after the shift (eV): 3.18 ± 0.01
Gap in HSE06 with r²SCAN's spin–orbit change (eV): 3.19 ± 0.01
Mean electronic permittivity after the shift: 2.49 ± 0.06
Most that the missing bands could add to it, by the sum rule: 0.28
Mean permittivity with no shift: 2.74
Mean index at 589 nm: 1.594 ± 0.020
Birefringence at 589 nm without local fields: 0.406 ± 0.006
Abbe number: 31 ± 2
Energy at which absorption first reaches 1 per µm (eV): 3.46 ± 0.22
Absorption 0.5 eV above the least direct gap (1/µm): 1.8 ± 0.8
Exciton's radius in the hydrogen model (Å): 0.8 (under the model's least radius, 8; binding: no value)
Ideal solar efficiency of a 500 nm film (%): 1.2 ± 0.2
Solar limit of a perfect absorber with the same gap (%): 3.2 ± 0.1



Wall time and hardware
Rough PBE steps, only to start the orbitals (for the spectrum), in VASP at 600 eV, 20 atoms of S5 (P21/c), 20 k-points, 96 bands: 84 s on 60 CPU cores (Intel(R) Xeon(R) Processor)
r²SCAN+rVV10, self-consistent (for the spectrum), in VASP at 600 eV, 20 atoms of S5 (P21/c), 20 k-points, 96 bands: 199 s on 60 CPU cores (Intel(R) Xeon(R) Processor)
r²SCAN+rVV10, dielectric function at the held density (for the spectrum), in VASP at 600 eV, 20 atoms of S5 (P21/c), 8 k-points, 210 bands: 60 s on 60 CPU cores (Intel(R) Xeon(R) Processor)
r²SCAN+rVV10, dielectric function at the held density (for the spectrum), in VASP at 600 eV, 20 atoms of S5 (P21/c), 30 k-points, 220 bands: 148 s on 60 CPU cores (Intel(R) Xeon(R) Processor)
r²SCAN+rVV10, dipoles at single k-points at the held density (for the spectrum), in VASP at 600 eV, 20 atoms of S5 (P21/c), 3 k-points, 120 bands: 45 s on 60 CPU cores (Intel(R) Xeon(R) Processor)
Rough PBE steps, only to start the orbitals (for HSE06's gap), in VASP at 500 eV, 20 atoms of S5 (P21/c), 12 k-points, 95 bands: 22 s on 60 CPU cores (Intel(R) Xeon(R) Processor)
r²SCAN, self-consistent (for HSE06's gap), in VASP at 500 eV, 20 atoms of S5 (P21/c), 12 k-points, 95 bands: 80 s on 60 CPU cores (Intel(R) Xeon(R) Processor)
r²SCAN, continued with the band edges' points (for HSE06's gap), in VASP at 500 eV, 20 atoms of S5 (P21/c), 12 k-points, 95 bands: 41 s on 60 CPU cores (Intel(R) Xeon(R) Processor)
HSE06, self-consistent from converged r²SCAN orbitals (for HSE06's gap), in VASP at 500 eV, 20 atoms of S5 (P21/c), 12 k-points, 85 bands: 378 s on 60 CPU cores (Intel(R) Xeon(R) Processor)
Rough PBE steps, only to start the orbitals (for the error bar of HSE06's gap), in VASP at 500 eV, 20 atoms of S5 (P21/c), 4 k-points, 96 bands: 8 s on 60 CPU cores (AMD EPYC)
r²SCAN, self-consistent (for the error bar of HSE06's gap), in VASP at 500 eV, 20 atoms of S5 (P21/c), 4 k-points, 96 bands: 33 s on 60 CPU cores (AMD EPYC)
r²SCAN, continued with the band edges' points (for the error bar of HSE06's gap), in VASP at 500 eV, 20 atoms of S5 (P21/c), 6 k-points, 95 bands: 24 s on 60 CPU cores (AMD EPYC)
HSE06, self-consistent from converged r²SCAN orbitals (for the error bar of HSE06's gap), in VASP at 500 eV, 20 atoms of S5 (P21/c), 6 k-points, 90 bands: 69 s on 60 CPU cores (AMD EPYC)
Rough PBE steps, only to start the orbitals (for the spin–orbit change), in VASP at 500 eV, 20 atoms of S5 (P21/c), 4 k-points, 96 bands: 11 s on 60 CPU cores (AMD EPYC)
r²SCAN, self-consistent (for the spin–orbit change), in VASP at 500 eV, 20 atoms of S5 (P21/c), 4 k-points, 96 bands: 22 s on 60 CPU cores (AMD EPYC)
r²SCAN, continued with the band edges' points (for the spin–orbit change), in VASP at 500 eV, 20 atoms of S5 (P21/c), 6 k-points, 95 bands: 28 s on 60 CPU cores (AMD EPYC)
Rough PBE steps, only to start the orbitals of spinors (for the spin–orbit change), in VASP at 500 eV, 20 atoms of S5 (P21/c), 4 k-points, 189 bands: 37 s on 60 CPU cores (AMD EPYC)
r²SCAN with spin–orbit coupling, self-consistent (for the spin–orbit change), in VASP at 500 eV, 20 atoms of S5 (P21/c), 4 k-points, 189 bands: 109 s on 60 CPU cores (AMD EPYC)
r²SCAN with spin–orbit coupling, continued with the band edges' points (for the spin–orbit change), in VASP at 500 eV, 20 atoms of S5 (P21/c), 6 k-points, 190 bands: 119 s on 60 CPU cores (AMD EPYC)

Further known sources of error: the limited number of empty bands; the electrons' incomplete convergence.
